# More states and competing phases in DFT: PtPb3Cl10

DFT here is VASP in r²SCAN+rVV10.

S9, as DFT relaxed it:
P2/c; a 11.710, b 9.839, c 13.303, α 90.0, β 100.0, γ 90.0
Pt 2b 0.500 0.500 0.000
Pt 2c 0.000 0.500 0.000
Pb 2f 0.500 0.265 0.750
Pb 2e 0.000 0.780 0.750
Pb 4g 0.781 0.023 0.917
Pb 2f 0.500 0.219 0.250
Pb 2e 0.000 0.735 0.250
Cl 4g 0.858 0.625 0.062
Cl 4g 0.386 0.515 0.838
Cl 4g 0.247 0.809 0.245
Cl 4g 0.912 0.296 0.031
Cl 4g 0.356 0.603 0.073
Cl 4g 0.427 0.285 0.024
Cl 4g 0.892 0.511 0.836
Cl 4g 0.463 0.979 0.121
Cl 4g 0.022 0.019 0.878
Cl 4g 0.245 0.828 0.732
Pt has 6 Cl at 2.32–2.34 Å; Pb has 4 or 8 Cl at 2.69–3.25 Å.

The relaxation of S9 on the coarser k-mesh, printed by the script:
step    energy/eV  volume/Å³  force/(eV/Å)  pressure/GPa  cycles
   1  -1164.81083   1483.325        0.2457         1.295       8
   2  -1164.86824   1513.186        0.2428         0.745      13
   3  -1164.96374   1514.351        0.0211         0.094      13
   4  -1165.26431   1514.351        0.1379         0.008       9
   5  -1165.23214    1484.26        0.1413         0.518      11
   6  -1165.29005   1509.261        0.0088         0.089      12

VASP's OSZICAR for S9, on the final 3×2×2 k-mesh:
       N       E                     dE             d eps       ncg     rms          rms(c)
DAV:   1    -0.116522619937E+04   -0.11652E+04   -0.93360E+00  5700   0.118E+01    0.982E+00
DAV:   2    -0.116528155116E+04   -0.55352E-01   -0.95549E-01  9150   0.383E+00    0.332E+00
DAV:   3    -0.116528661058E+04   -0.50594E-02   -0.53345E-02  8510   0.871E-01    0.209E+00
DAV:   4    -0.116528906201E+04   -0.24514E-02   -0.16190E-02  7480   0.446E-01    0.666E-01
DAV:   5    -0.116528986242E+04   -0.80041E-03   -0.47554E-03  8420   0.220E-01    0.454E-01
DAV:   6    -0.116528984192E+04    0.20497E-04   -0.54065E-04  7930   0.911E-02    0.312E-01
DAV:   7    -0.116528985493E+04   -0.13013E-04   -0.18146E-04  6910   0.476E-02    0.105E-01
DAV:   8    -0.116528985295E+04    0.19876E-05   -0.23397E-05  3570   0.285E-02
   1 F= -.11652899E+04 E0= -.11652899E+04  d E =-.366740E-71

S10, as DFT relaxed it:
P21; a 6.642, b 10.599, c 10.350, α 90.0, β 92.3, γ 90.0
Pt 2a 0.431 0.969 0.216
Pb 2a 0.879 0.829 0.892
Pb 2a 0.660 0.575 0.206
Pb 2a 0.063 0.414 0.527
Cl 2a 0.424 0.569 0.603
Cl 2a 0.124 0.141 0.569
Cl 2a 0.669 0.301 0.654
Cl 2a 0.128 0.071 0.246
Cl 2a 0.694 0.370 0.971
Cl 2a 0.028 0.594 0.097
Cl 2a 0.523 0.135 0.086
Cl 2a 0.833 0.337 0.290
Cl 2a 0.657 0.905 0.678
Cl 2a 0.264 0.364 0.815
Pt has 6 Cl at 2.32–2.35 Å; Pb has 6 to 8 Cl at 2.73–3.28 Å.

The relaxation of S10 on the coarser k-mesh, printed by the script:
step   energy/eV  volume/Å³  force/(eV/Å)  pressure/GPa  cycles
   1   -582.5821    717.341        0.2864         1.269       8
   2   -582.5951     731.78        0.2841         0.709      12
   3  -582.65254    728.062        0.0279          0.09      11

VASP's OSZICAR for S10, on the final 4×3×2 k-mesh:
       N       E                     dE             d eps       ncg     rms          rms(c)
DAV:   1    -0.582646271911E+03   -0.58265E+03   -0.50866E+00  5745   0.117E+01    0.727E+00
DAV:   2    -0.582650724913E+03   -0.44530E-02   -0.44887E-01  8670   0.344E+00    0.232E+00
DAV:   3    -0.582656934445E+03   -0.62095E-02   -0.46135E-02  7890   0.968E-01    0.143E+00
DAV:   4    -0.582658396896E+03   -0.14625E-02   -0.65308E-03  6915   0.379E-01    0.533E-01
DAV:   5    -0.582658738347E+03   -0.34145E-03   -0.14883E-03  8055   0.179E-01    0.292E-01
DAV:   6    -0.582658740404E+03   -0.20575E-05   -0.30214E-04  7590   0.860E-02    0.163E-01
DAV:   7    -0.582658747401E+03   -0.69970E-05   -0.42672E-05  5985   0.225E-02
   1 F= -.58265875E+03 E0= -.58265875E+03  d E =-.157684E-42

S14, as DFT relaxed it:
P21; a 7.351, b 12.256, c 8.395, α 90.0, β 97.9, γ 90.0
Pt 2a 0.268 0.813 0.510
Pb 2a 0.155 0.419 0.776
Pb 2a 0.280 0.185 0.195
Pb 2a 0.560 0.038 0.790
Cl 2a 0.070 0.622 0.903
Cl 2a 0.337 0.840 0.788
Cl 2a 0.690 0.704 0.132
Cl 2a 0.487 0.991 0.100
Cl 2a 0.034 0.267 0.474
Cl 2a 0.205 0.787 0.233
Cl 2a 0.573 0.860 0.497
Cl 2a 0.813 0.498 0.516
Cl 2a 0.652 0.130 0.458
Cl 2a 0.135 0.394 0.111
Pt has 6 Cl at 2.31–2.34 Å; Pb has 4 to 8 Cl at 2.70–3.32 Å.

The relaxation of S14 on the coarser k-mesh, printed by the script:
step   energy/eV  volume/Å³  force/(eV/Å)  pressure/GPa  cycles
   1   -582.5331    740.082        0.2614         1.222       9
   2  -582.54426     754.98        0.2549         0.768      13
   3  -582.60667    749.688        0.0397         0.091      13
   4  -582.61414    749.151        0.0347        -0.005      12

VASP's OSZICAR for S14, on the final 3×3×2 k-mesh:
       N       E                     dE             d eps       ncg     rms          rms(c)
DAV:   1    -0.582629635773E+03   -0.58263E+03   -0.51173E+00  4125   0.116E+01    0.727E+00
DAV:   2    -0.582636796558E+03   -0.71608E-02   -0.43243E-01  6135   0.339E+00    0.229E+00
DAV:   3    -0.582642733102E+03   -0.59365E-02   -0.39893E-02  5625   0.918E-01    0.142E+00
DAV:   4    -0.582644155304E+03   -0.14222E-02   -0.62965E-03  4770   0.357E-01    0.493E-01
DAV:   5    -0.582644471760E+03   -0.31646E-03   -0.14206E-03  6030   0.148E-01    0.297E-01
DAV:   6    -0.582644479323E+03   -0.75635E-05   -0.23803E-04  5445   0.686E-02    0.171E-01
DAV:   7    -0.582644487246E+03   -0.79223E-05   -0.47660E-05  4440   0.195E-02
   1 F= -.58264449E+03 E0= -.58264449E+03  d E =-.385755E-35

S15, as DFT relaxed it:
P-1; a 10.315, b 11.847, c 12.318, α 93.1, β 96.5, γ 92.5
Pt 2i 0.746 0.002 0.755
Pt 1c 0.000 0.500 0.000
Pt 1h 0.500 0.500 0.500
Pb 2i 0.135 0.382 0.435
Pb 2i 0.388 0.623 0.082
Pb 2i 0.468 0.754 0.737
Pb 2i 0.093 0.274 0.775
Pb 2i 0.391 0.113 0.678
Pb 2i 0.097 0.879 0.817
Cl 2i 0.156 0.175 0.571
Cl 2i 0.566 0.976 0.852
Cl 2i 0.184 0.502 0.908
Cl 2i 0.081 0.670 0.705
Cl 2i 0.245 0.096 0.859
Cl 2i 0.558 0.608 0.919
Cl 2i 0.328 0.798 0.921
Cl 2i 0.629 0.497 0.667
Cl 2i 0.324 0.551 0.593
Cl 2i 0.393 0.041 0.407
Cl 2i 0.926 0.030 0.660
Cl 2i 0.113 0.957 0.086
Cl 2i 0.869 0.464 0.835
Cl 2i 0.964 0.396 0.591
Cl 2i 0.445 0.307 0.498
Cl 2i 0.783 0.810 0.765
Cl 2i 0.981 0.695 0.987
Cl 2i 0.705 0.193 0.742
Cl 2i 0.370 0.338 0.776
Cl 2i 0.268 0.891 0.644
Pt has 6 Cl at 2.32–2.34 Å; Pb has 6 or 7 Cl at 2.68–3.40 Å.

The relaxation of S15 on the coarser k-mesh, printed by the script:
step    energy/eV  volume/Å³  force/(eV/Å)  pressure/GPa  cycles
   1  -1165.14808   1470.537        0.2618         1.227       9
   2  -1165.16694   1500.133        0.2532         0.795      12
   3  -1165.28793   1490.222        0.0419         0.085      13
   4  -1165.29084   1491.586        0.0213         0.085      11

VASP's OSZICAR for S15, on the final 3×2×2 k-mesh:
       N       E                     dE             d eps       ncg     rms          rms(c)
DAV:   1    -0.116522735463E+04   -0.11652E+04   -0.94316E+00  5760   0.115E+01    0.104E+01
DAV:   2    -0.116528156328E+04   -0.54209E-01   -0.90200E-01  9705   0.352E+00    0.337E+00
DAV:   3    -0.116528721901E+04   -0.56557E-02   -0.42608E-02  8670   0.798E-01    0.210E+00
DAV:   4    -0.116529003493E+04   -0.28159E-02   -0.12874E-02  7005   0.391E-01    0.592E-01
DAV:   5    -0.116529068198E+04   -0.64706E-03   -0.31334E-03  8700   0.149E-01    0.492E-01
DAV:   6    -0.116529071201E+04   -0.30027E-04   -0.29998E-04  7725   0.622E-02    0.296E-01
DAV:   7    -0.116529072741E+04   -0.15404E-04   -0.10799E-04  6360   0.270E-02
   1 F= -.11652907E+04 E0= -.11652907E+04  d E =-.125974E-18

S16, as DFT relaxed it:
P1; a 5.819, b 6.598, c 9.941, α 86.4, β 89.8, γ 79.2
Pt 0.101 0.710 0.893
Pb 0.692 0.856 0.421
Pb 0.113 0.220 0.631
Pb 0.090 0.215 0.148
Cl 0.390 0.849 0.779
Cl 0.629 0.131 0.204
Cl 0.880 0.044 0.892
Cl 0.327 0.378 0.890
Cl 0.161 0.937 0.412
Cl 0.015 0.462 0.372
Cl 0.599 0.213 0.565
Cl 0.940 0.659 0.686
Cl 0.809 0.573 0.007
Cl 0.256 0.753 0.101
Pt has 6 Cl at 2.31–2.34 Å; Pb has 6 or 8 Cl at 2.71–3.18 Å.

The relaxation of S16 on the coarser k-mesh, printed by the script:
step   energy/eV  volume/Å³  force/(eV/Å)  pressure/GPa  cycles
   1  -291.27747    369.063        0.2484         1.189      10
   2   -291.2845    376.492        0.2452         0.635      27
   3  -291.30953    374.596        0.0225         0.073      12
   4  -291.30985    374.163        0.0066         0.093      11

VASP's OSZICAR for S16, on the final 4×4×3 k-mesh:
       N       E                     dE             d eps       ncg     rms          rms(c)
DAV:   1    -0.291293368664E+03   -0.29129E+03   -0.25787E+00  5325   0.119E+01    0.525E+00
DAV:   2    -0.291299637311E+03   -0.62686E-02   -0.20949E-01  7808   0.318E+00    0.162E+00
DAV:   3    -0.291302388709E+03   -0.27514E-02   -0.17875E-02  7168   0.903E-01    0.962E-01
DAV:   4    -0.291303193191E+03   -0.80448E-03   -0.30599E-03  6232   0.363E-01    0.367E-01
DAV:   5    -0.291303366506E+03   -0.17331E-03   -0.67916E-04  7296   0.142E-01    0.200E-01
DAV:   6    -0.291303370190E+03   -0.36846E-05   -0.10608E-04  7080   0.715E-02    0.104E-01
DAV:   7    -0.291303374450E+03   -0.42598E-05   -0.21685E-05  5272   0.204E-02    0.603E-02
DAV:   8    -0.291303375004E+03   -0.55406E-06   -0.28713E-06  3384   0.187E-02
   1 F= -.29130338E+03 E0= -.29130338E+03  d E =-.202138-122

S17, as DFT relaxed it:
P-1; a 6.687, b 9.810, c 11.672, α 93.3, β 98.5, γ 91.1
Pt 1g 0.000 0.500 0.500
Pt 1c 0.000 0.500 0.000
Pb 2i 0.499 0.761 0.495
Pb 2i 0.500 0.243 0.005
Pb 2i 0.143 0.993 0.218
Cl 2i 0.930 0.698 0.105
Cl 2i 0.219 0.390 0.637
Cl 2i 0.533 0.170 0.756
Cl 2i 0.116 0.634 0.863
Cl 2i 0.894 0.287 0.411
Cl 2i 0.742 0.492 0.614
Cl 2i 0.326 0.506 0.103
Cl 2i 0.424 0.198 0.241
Cl 2i 0.243 0.986 0.980
Cl 2i 0.761 0.001 0.536
Pt has 6 Cl at 2.33 Å; Pb has 5 or 8 Cl at 2.70–3.39 Å.

The relaxation of S17 on the coarser k-mesh, printed by the script:
step   energy/eV  volume/Å³  force/(eV/Å)  pressure/GPa  cycles
   1  -582.35247    743.332        0.2452         1.292       8
   2  -582.37872    758.292        0.2406         0.789      12
   3   -582.4318    758.804        0.0194         0.067      13
   4  -582.55566    758.804        0.1154         0.002      10
   5  -582.54063    743.722        0.1178         0.535      13
   6  -582.56871    755.607         0.013         0.126      11

VASP's OSZICAR for S17, on the final 4×3×2 k-mesh:
       N       E                     dE             d eps       ncg     rms          rms(c)
DAV:   1    -0.582626832542E+03   -0.58263E+03   -0.47818E+00  5350   0.125E+01    0.759E+00
DAV:   2    -0.582551600801E+03    0.75232E-01   -0.51632E-01  7200   0.464E+00    0.239E+00
DAV:   3    -0.582566941768E+03   -0.15341E-01   -0.14522E-01  6310   0.143E+00    0.146E+00
DAV:   4    -0.582568656516E+03   -0.17147E-02   -0.17310E-02  7080   0.619E-01    0.707E-01
DAV:   5    -0.582568934269E+03   -0.27775E-03   -0.58436E-03  6340   0.433E-01    0.315E-01
DAV:   6    -0.582568661122E+03    0.27315E-03   -0.10169E-03  6880   0.192E-01    0.161E-01
DAV:   7    -0.582568703605E+03   -0.42483E-04   -0.29697E-04  7200   0.629E-02    0.146E-01
DAV:   8    -0.582568710571E+03   -0.69661E-05   -0.19167E-05  4510   0.216E-02
   1 F= -.58256871E+03 E0= -.58256871E+03  d E =-.209981E-28

S18, as DFT relaxed it:
P-1; a 7.115, b 8.250, c 12.914, α 84.5, β 89.8, γ 82.9
Pt 1b 0.000 0.000 0.500
Pt 1d 0.500 0.000 0.000
Pb 2i 0.947 0.695 0.102
Pb 2i 0.410 0.680 0.754
Pb 2i 0.421 0.728 0.384
Cl 2i 0.775 0.570 0.303
Cl 2i 0.062 0.719 0.488
Cl 2i 0.435 0.281 0.016
Cl 2i 0.694 0.416 0.805
Cl 2i 0.381 0.385 0.427
Cl 2i 0.098 0.634 0.906
Cl 2i 0.196 0.983 0.061
Cl 2i 0.701 0.012 0.424
Cl 2i 0.614 0.959 0.171
Cl 2i 0.872 0.955 0.666
Pt has 6 Cl at 2.32–2.34 Å; Pb has 7 or 8 Cl at 2.74–3.34 Å.

The relaxation of S18 on the coarser k-mesh, printed by the script:
step   energy/eV  volume/Å³  force/(eV/Å)  pressure/GPa  cycles
   1  -582.51611    736.222          0.28         1.243       8
   2  -582.53286    751.035         0.271         0.761      13
   3  -582.58456    748.695        0.0219         0.087      12

VASP's OSZICAR for S18, on the final 4×3×2 k-mesh:
       N       E                     dE             d eps       ncg     rms          rms(c)
DAV:   1    -0.582642834640E+03   -0.58264E+03   -0.47881E+00  5420   0.122E+01    0.757E+00
DAV:   2    -0.582573628434E+03    0.69206E-01   -0.47277E-01  7370   0.426E+00    0.235E+00
DAV:   3    -0.582588407044E+03   -0.14779E-01   -0.13330E-01  6650   0.133E+00    0.142E+00
DAV:   4    -0.582589624651E+03   -0.12176E-02   -0.12429E-02  7420   0.491E-01    0.739E-01
DAV:   5    -0.582590221816E+03   -0.59716E-03   -0.44095E-03  6610   0.355E-01    0.284E-01
DAV:   6    -0.582589987196E+03    0.23462E-03   -0.80966E-04  6940   0.168E-01    0.181E-01
DAV:   7    -0.582590018981E+03   -0.31785E-04   -0.22537E-04  6700   0.437E-02    0.188E-01
DAV:   8    -0.582590027162E+03   -0.81812E-05   -0.20020E-05  4300   0.200E-02
   1 F= -.58259003E+03 E0= -.58259003E+03  d E =-.179418E-79

S49, as DFT relaxed it:
P-1; a 8.102, b 8.969, c 11.582, α 77.4, β 76.8, γ 65.1
Pt 2i 0.762 0.723 0.263
Pb 2i 0.352 0.337 0.038
Pb 2i 0.135 0.198 0.430
Pb 2i 0.208 0.857 0.765
Cl 2i 0.987 0.227 0.710
Cl 2i 0.488 0.321 0.764
Cl 2i 0.173 0.097 0.213
Cl 2i 0.580 0.934 0.377
Cl 2i 0.794 0.535 0.437
Cl 2i 0.283 0.674 0.008
Cl 2i 0.729 0.922 0.091
Cl 2i 0.209 0.846 0.525
Cl 2i 0.940 0.507 0.151
Cl 2i 0.391 0.347 0.268
Pt has 6 Cl at 2.31–2.36 Å; Pb has 7 Cl at 2.76–3.26 Å.

The relaxation of S49 on the coarser k-mesh, printed by the script:
step   energy/eV  volume/Å³  force/(eV/Å)  pressure/GPa  cycles
   1  -582.54779    726.955        0.2349         1.234       8
   2  -582.55414    741.586        0.2314         0.826      13
   3  -582.61785     736.26         0.028         0.095      15

VASP's OSZICAR for S49, on the final 3×3×2 k-mesh:
       N       E                     dE             d eps       ncg     rms          rms(c)
DAV:   1    -0.582572629649E+03   -0.58257E+03   -0.50826E+00  4125   0.117E+01    0.727E+00
DAV:   2    -0.582568028406E+03    0.46012E-02   -0.43097E-01  6045   0.341E+00    0.233E+00
DAV:   3    -0.582575096096E+03   -0.70677E-02   -0.54350E-02  5490   0.105E+00    0.143E+00
DAV:   4    -0.582576267247E+03   -0.11712E-02   -0.67578E-03  5040   0.353E-01    0.542E-01
DAV:   5    -0.582576611497E+03   -0.34425E-03   -0.14573E-03  5850   0.160E-01    0.239E-01
DAV:   6    -0.582576624048E+03   -0.12550E-04   -0.30303E-04  5400   0.789E-02    0.143E-01
DAV:   7    -0.582576634562E+03   -0.10514E-04   -0.41679E-05  4245   0.195E-02    0.793E-02
DAV:   8    -0.582576635733E+03   -0.11707E-05   -0.52547E-06  2580   0.187E-02
   1 F= -.58257664E+03 E0= -.58257664E+03  d E =-.663499E-35

PtPb2Cl6, as DFT relaxed it:
P21/c; a 8.781, b 6.115, c 8.475, α 90.0, β 91.3, γ 90.0
Pt 2a 0.000 0.500 0.500
Pb 4e 0.724 0.060 0.381
Cl 4e 0.565 0.372 0.170
Cl 4e 0.957 0.308 0.149
Cl 4e 0.753 0.615 0.538
Pt has 4 Cl at 2.30–2.31 Å; Pb has 8 Cl at 2.81–3.25 Å.

The relaxation of PtPb2Cl6 on the coarser k-mesh, printed by the script:
step   energy/eV  volume/Å³  force/(eV/Å)  pressure/GPa  cycles
   1  -413.91262    473.412        0.0432        -0.743       9
   2  -413.95952    463.983        0.0453        -0.265      12
   3  -413.99291    458.122        0.0325        -0.049      12
   4  -413.99986    453.613        0.0236         0.158      12
   5  -414.00167    454.925        0.0098         0.094      11

VASP's OSZICAR for PtPb2Cl6, on the final 4×3×3 k-mesh:
       N       E                     dE             d eps       ncg     rms          rms(c)
DAV:   1    -0.413981124429E+03   -0.41398E+03   -0.34806E+00  4200   0.118E+01    0.956E+00
DAV:   2    -0.413996696400E+03   -0.15572E-01   -0.24114E-01  5840   0.290E+00    0.190E+00
DAV:   3    -0.413997911889E+03   -0.12155E-02   -0.98554E-03  5736   0.620E-01    0.117E+00
DAV:   4    -0.413999345043E+03   -0.14332E-02   -0.61094E-03  4416   0.484E-01    0.221E-01
DAV:   5    -0.413999431886E+03   -0.86843E-04   -0.96464E-04  5704   0.143E-01    0.222E-01
DAV:   6    -0.413999433111E+03   -0.12244E-05   -0.61267E-05  4752   0.422E-02    0.113E-01
DAV:   7    -0.413999438367E+03   -0.52560E-05   -0.16515E-05  3056   0.192E-02
   1 F= -.41399944E+03 E0= -.41399944E+03  d E =-.125208E-44

